# A search for non-collinear orders for Cu3P2O8: CaCu5P4O16

Its self-consistent runs, the preliminary ones and those for corrections included. Energies and band edges depend on the program, functional, cutoff and k-points. A gap that is reported also takes in k-points off these meshes
| Program | Functional | Cutoff (eV) | Cell | Å³/atom | k-points | Energy (eV) | Band edges on its mesh (eV) | Pressure (GPa) | Largest force (eV/Å) |
| --- | --- | --- | --- | --- | --- | --- | --- | --- | --- |
| Our DFT code | r2scan+rvv10 (spin) | 420 | Cu6P4O16 | 10.670 | 31 | −51910.31997 | 7.5468 8.7514 | 0.360 | 0.1491 |
| Our DFT code | r2scan+rvv10 (spin) | 420 | Cu3P2O8 | 10.670 | 61 | −25955.11862 | 7.4689 8.4174 | 0.264 | 0.0590 |
| Our DFT code | r2scan+rvv10 (spin) | 420 | Cu3P2O8 | 10.670 | 61 | −25955.14122 | 7.5374 8.4861 | 0.288 | 0.1347 |
| Our DFT code | r2scan+rvv10 (spin) | 420 | Cu6P4O16 | 10.670 | 36 | −51910.30537 | 7.5339 8.7368 | 0.279 | 0.1237 |
| Our DFT code | r2scan+rvv10 (spin) | 420 | Cu6P4O16 | 10.670 | 31 | −51910.28261 | 7.3929 8.6225 | 0.219 | 0.0657 |
| Our DFT code | r2scan+rvv10 (spin) | 420 | Cu6P4O16 | 10.670 | 31 | −51910.31093 | 7.3535 8.6631 | 0.362 | 0.1322 |
| Our DFT code | r2scan+rvv10 (spin) | 420 | Cu6P4O16 | 10.670 | 36 | −51910.24764 | 7.3117 8.4265 | 0.323 | 0.1179 |
| Our DFT code | r2scan+rvv10 (spin) | 420 | Cu6P4O16 | 10.670 | 31 | −51910.26167 | 7.3952 8.6058 | 0.393 | 0.1422 |
| Our DFT code | r2scan+rvv10 (spin) | 420 | Cu6P4O16 | 10.670 | 31 | −51910.24659 | 7.5130 8.5717 | 0.244 | 0.0677 |
| Our DFT code | r2scan+rvv10 (spin) | 420 | Cu6P4O16 | 10.670 | 31 | −51910.25357 | 7.4058 8.6026 | 0.317 | 0.1365 |
| Our DFT code | r2scan+rvv10 (spin) | 420 | Cu6P4O16 | 10.670 | 31 | −51910.25316 | 7.4234 8.5401 | 0.323 | 0.1382 |
| Our DFT code | r2scan+rvv10 (spin) | 420 | Cu6P4O16 | 10.670 | 36 | −51910.28773 | 7.3174 8.6644 | 0.393 | 0.1316 |
| Our DFT code | r2scan+rvv10 (spin) | 420 | Cu6P4O16 | 10.670 | 31 | −51910.27403 | 7.3398 8.5896 | 0.310 | 0.1395 |
| Our DFT code | r2scan+rvv10 (spin) | 420 | Cu6P4O16 | 10.670 | 36 | −51910.26855 | 7.5928 8.4903 | 0.220 | 0.0688 |
| Our DFT code | r2scan+rvv10 (non-collinear) | 420 | Cu6P4O16 | 10.670 | 31 | −51910.31998 | 7.5457 8.7511 |  |  |
| Our DFT code | r2scan+rvv10 (spin) | 420 | Cu6P4O16 | 10.670 | 36 | −51910.27919 | 7.5068 8.5559 | 0.342 | 0.1377 |
| Our DFT code | r2scan+rvv10 (spin) | 420 | Cu6P4O16 | 10.670 | 36 | −51910.28654 | 7.4452 8.6205 | 0.345 | 0.1443 |
| Our DFT code | r2scan+rvv10 (spin) | 420 | Cu6P4O16 | 10.670 | 31 | −51910.30425 | 7.3648 8.6872 | 0.287 | 0.1274 |
